# A search for the first reaction for F1-1: BaReMo5

Its self-consistent runs, the preliminary ones and those for corrections included. Energies and band edges depend on the cutoff and k-points, and different programs and functionals share no zero
| Program | Functional | Cutoff (eV) | Cell | Å³/atom | k-points | Energy (eV) | Pressure (GPa) | Largest force (eV/Å) |
| --- | --- | --- | --- | --- | --- | --- | --- | --- |
| VASP | r2scan+rvv10 (spin) | 500 | Re24Mo5 | 15.180 | 4 | −1426.47902 |  | 0.2404 |
| VASP | r2scan+rvv10 | 600 | Re24Mo5 | 15.059 | 4 | −1426.83970 | 0.002 | 0.0057 |
| VASP | r2scan+rvv10 (spin) | 500 | Re24Mo5 | 15.059 | 8 | −1426.44969 |  | 0.0378 |
| VASP | r2scan+rvv10 | 500 | Re24Mo5 | 15.059 | 8 | −1426.44972 |  | 0.0390 |
| VASP | r2scan+rvv10 | 600 | Re24Mo5 | 15.059 | 10 | −1426.73277 | −0.006 | 0.0755 |
| VASP | r2scan+rvv10 (spin) | 500 | Ba4F10 | 16.908 | 8 | −188.24522 |  | 0.0803 |
| VASP | r2scan+rvv10 (spin) | 600 | Ba4F10 | 16.628 | 12 | −188.27630 | −0.019 | 0.0041 |
| VASP | r2scan+rvv10 | 500 | Ba4F10 | 16.628 | 17 | −187.78272 |  | 0.1494 |
| VASP | r2scan+rvv10 (spin) | 500 | Ba4F10 | 16.628 | 17 | −188.26577 |  | 0.0234 |
| VASP | r2scan+rvv10 (spin) | 500 | Ba4F10 | 16.628 | 17 | −187.78274 |  | 0.1486 |
| VASP | r2scan+rvv10 (spin) | 500 | Ba4F10 | 16.628 | 17 | −188.26096 |  | 0.0336 |
| VASP | r2scan+rvv10 (spin) | 500 | Ba4F10 | 16.628 | 17 | −188.26021 |  | 0.0372 |
| VASP | r2scan+rvv10 (spin) | 500 | Ba4F10 | 16.628 | 17 | −188.09607 |  | 0.1717 |
| VASP | r2scan+rvv10 (spin) | 500 | Ba8F20 | 16.628 | 12 | −376.52258 |  | 0.0342 |
| VASP | r2scan+rvv10 (spin) | 600 | Ba4F10 | 16.628 | 42 | −188.26671 | −0.036 | 0.0603 |
| VASP | r2scan+rvv10 (spin) | 500 | Ba1F2 | 19.762 | 10 | −45.63153 |  | 0.0000 |
| VASP | r2scan+rvv10 | 600 | Ba1F2 | 19.520 | 8 | −45.62520 | 0.014 | 0.0000 |
| VASP | r2scan+rvv10 | 600 | Ba1F2 | 19.520 | 20 | −45.62528 | −0.003 | 0.0000 |
| VASP | r2scan+rvv10 (spin) | 500 | Ba4F8 | 17.914 | 10 | −182.44329 |  | 0.0223 |
| VASP | r2scan+rvv10 | 600 | Ba4F8 | 17.558 | 8 | −182.44200 | 0.011 | 0.0232 |
| VASP | r2scan+rvv10 | 600 | Ba4F8 | 17.558 | 28 | −182.44258 | −0.007 | 0.0232 |
| VASP | r2scan+rvv10 (spin) | 500 | Ba2F4 | 17.015 | 10 | −90.81487 |  | 0.0000 |
| VASP | r2scan+rvv10 | 600 | Ba2F4 | 16.470 | 8 | −90.82953 | 0.026 | 0.0000 |
| VASP | r2scan+rvv10 | 600 | Ba2F4 | 16.470 | 24 | −90.82941 | −0.010 | 0.0000 |
| VASP | r2scan+rvv10 (spin) | 500 | Ba4Mo2F14 | 15.844 | 14 | −273.08004 |  | 0.7905 |
| VASP | r2scan+rvv10 | 600 | Ba4Mo2F14 | 15.595 | 7 | −273.24735 | 0.080 | 0.0177 |
| VASP | r2scan+rvv10 | 600 | Ba4Mo2F14 | 15.595 | 42 | −273.24605 | −0.010 | 0.0186 |
